# A search under pressure: K2Na5Li19Cu4Ag2Cl32

DFT here is VASP in r²SCAN+rVV10.

CuCl at 5 GPa, as DFT relaxed it:
Pa-3; a 6.341, b 6.341, c 6.341, α 90.0, β 90.0, γ 90.0
Cu 8c 0.119 0.381 0.619
Cl 8c 0.655 0.845 0.155
Cu has 4 Cl at 2.26–2.48 Å.

VASP's OSZICAR for CuCl at 5 GPa, and the stress from its OUTCAR, to which the script adds a correction for the finite basis (the Pulay stress):
       N       E                     dE             d eps       ncg     rms          rms(c)
DAV:   1    -0.139446936981E+03   -0.13945E+03   -0.52843E+00  3128   0.141E+01    0.714E+00
DAV:   2    -0.139170563606E+03    0.27637E+00   -0.40434E+00  2424   0.227E+01    0.426E+00
DAV:   3    -0.139091130075E+03    0.79434E-01   -0.55654E-01  2496   0.853E+00    0.111E+00
DAV:   4    -0.139096268916E+03   -0.51388E-02   -0.35918E-02  3392   0.821E-01    0.254E-01
DAV:   5    -0.139096797194E+03   -0.52828E-03   -0.27172E-03  2712   0.290E-01    0.725E-02
DAV:   6    -0.139096779336E+03    0.17858E-04   -0.28509E-04  3840   0.109E-01    0.291E-02
DAV:   7    -0.139096786505E+03   -0.71688E-05   -0.41615E-05  2472   0.358E-02    0.174E-02
DAV:   8    -0.139096788304E+03   -0.17993E-05   -0.51712E-06  1432   0.230E-02
   1 F= -.13909679E+03 E0= -.13909679E+03  d E =-.127686E-19
  in kB      41.80154    41.80154    41.80154    -0.00000    -0.00000     0.00000
  external pressure =       41.80 kB  Pullay stress =        0.00 kB

AgCl at 5 GPa, as DFT relaxed it:
Fm-3m; a 5.367, b 5.367, c 5.367, α 90.0, β 90.0, γ 90.0
Ag 4a 0.000 0.000 0.000
Cl 4b 0.500 0.000 0.000
Ag has 6 Cl at 2.68 Å.

VASP's OSZICAR for AgCl at 5 GPa, and the stress from its OUTCAR, to which the script adds a correction for the finite basis (the Pulay stress):
       N       E                     dE             d eps       ncg     rms          rms(c)
DAV:   1    -0.257962980836E+02   -0.25796E+02   -0.70783E-01  1664   0.733E+00    0.992E-01
DAV:   2    -0.257889548789E+02    0.73432E-02   -0.32440E-02  1920   0.232E+00    0.643E-01
DAV:   3    -0.257878313642E+02    0.11235E-02   -0.26282E-03  2016   0.514E-01    0.263E-01
DAV:   4    -0.257876505204E+02    0.18084E-03   -0.78691E-04  1808   0.402E-01    0.289E-02
DAV:   5    -0.257876470081E+02    0.35123E-05   -0.79430E-05  1952   0.141E-01    0.168E-02
DAV:   6    -0.257876493573E+02   -0.23492E-05   -0.70405E-06  2064   0.285E-02    0.771E-03
DAV:   7    -0.257876507546E+02   -0.13973E-05   -0.98368E-07  1760   0.919E-03    0.819E-04
DAV:   8    -0.257876507722E+02   -0.17605E-07   -0.96063E-08  1248   0.259E-03
   1 F= -.25787651E+02 E0= -.25787651E+02  d E =-.870043E-22
  in kB      45.16775    45.16775    45.16775     0.00000     0.00000    -0.00000
  external pressure =       45.17 kB  Pullay stress =        0.00 kB

K2CuCl3 at 5 GPa, as DFT relaxed it:
Pnma; a 8.201, b 3.950, c 16.027, α 90.0, β 90.0, γ 90.0
K 4c 0.436 0.250 0.709
K 4c 0.753 0.750 0.545
Cu 4c 0.136 0.750 0.634
Cl 4c 0.006 0.250 0.602
Cl 4c 0.799 0.250 0.226
Cl 4c 0.615 0.250 0.430
K has 7 Cl at 2.93–3.09 Å; Cu has 4 Cl at 2.29–2.30 Å.

VASP's OSZICAR for K2CuCl3 at 5 GPa, and the stress from its OUTCAR, to which the script adds a correction for the finite basis (the Pulay stress):
       N       E                     dE             d eps       ncg     rms          rms(c)
DAV:   1    -0.216823529107E+03   -0.21682E+03   -0.47959E+00  5325   0.962E+00    0.448E+00
DAV:   2    -0.216772812029E+03    0.50717E-01   -0.14324E+00  6405   0.107E+01    0.286E+00
DAV:   3    -0.216756723472E+03    0.16089E-01   -0.19033E-01  6210   0.359E+00    0.139E+00
DAV:   4    -0.216760014133E+03   -0.32907E-02   -0.26449E-02  7395   0.771E-01    0.468E-01
DAV:   5    -0.216760329356E+03   -0.31522E-03   -0.42848E-03  6405   0.345E-01    0.349E-01
DAV:   6    -0.216760198696E+03    0.13066E-03   -0.62289E-04  7170   0.116E-01    0.177E-01
DAV:   7    -0.216760219325E+03   -0.20630E-04   -0.45953E-04  7530   0.972E-02    0.355E-02
DAV:   8    -0.216760211481E+03    0.78441E-05   -0.62269E-05  6135   0.414E-02    0.289E-02
DAV:   9    -0.216760210078E+03    0.14031E-05   -0.27083E-05  5145   0.212E-02
   1 F= -.21676021E+03 E0= -.21676021E+03  d E =-.175081E-24
  in kB      47.31393    45.86570    47.34895    -0.00000     0.00000     0.00000
  external pressure =       46.84 kB  Pullay stress =        0.00 kB

LiCl at 5 GPa, as DFT relaxed it:
Fm-3m; a 4.904, b 4.904, c 4.904, α 90.0, β 90.0, γ 90.0
Li 4b 0.500 0.000 0.000
Cl 4a 0.000 0.000 0.000
Li has 6 Cl at 2.45 Å.

VASP's OSZICAR for LiCl at 5 GPa, and the stress from its OUTCAR, to which the script adds a correction for the finite basis (the Pulay stress):
       N       E                     dE             d eps       ncg     rms          rms(c)
DAV:   1    -0.139952793868E+02   -0.13995E+02   -0.28935E-01  1920   0.227E+00    0.117E+00
DAV:   2    -0.139909345585E+02    0.43448E-02   -0.19324E-02  2624   0.450E-01    0.749E-01
DAV:   3    -0.139917416318E+02   -0.80707E-03   -0.62409E-03  2288   0.206E-01    0.221E-01
DAV:   4    -0.139921254637E+02   -0.38383E-03   -0.31083E-04  2144   0.765E-02    0.116E-01
DAV:   5    -0.139924897144E+02   -0.36425E-03   -0.16832E-04  2176   0.747E-02    0.326E-02
DAV:   6    -0.139925833265E+02   -0.93612E-04   -0.16300E-05  2400   0.235E-02    0.121E-02
DAV:   7    -0.139925771852E+02    0.61412E-05   -0.44808E-07  2224   0.390E-03    0.251E-03
DAV:   8    -0.139925807510E+02   -0.35658E-05   -0.45310E-08  2224   0.129E-03    0.590E-04
DAV:   9    -0.139925815429E+02   -0.79192E-06   -0.28642E-09  1280   0.304E-04    0.251E-04
DAV:  10    -0.139925819501E+02   -0.40715E-06   -0.45300E-10  1232   0.113E-04
   1 F= -.13992582E+02 E0= -.13992582E+02  d E =-.528751E-40
  in kB      47.78699    47.78699    47.78699     0.00000    -0.00000    -0.00000
  external pressure =       47.79 kB  Pullay stress =        0.00 kB

NaCl at 5 GPa, as DFT relaxed it:
Fm-3m; a 5.326, b 5.326, c 5.326, α 90.0, β 90.0, γ 90.0
Na 4a 0.000 0.000 0.000
Cl 4b 0.500 0.000 0.000
Na has 6 Cl at 2.66 Å.

VASP's OSZICAR for NaCl at 5 GPa, and the stress from its OUTCAR, to which the script adds a correction for the finite basis (the Pulay stress):
       N       E                     dE             d eps       ncg     rms          rms(c)
DAV:   1    -0.132465765272E+02   -0.13247E+02   -0.30101E-01  2272   0.261E+00    0.783E-01
DAV:   2    -0.132452751437E+02    0.13014E-02   -0.74214E-03  2240   0.593E-01    0.496E-01
DAV:   3    -0.132447848240E+02    0.49032E-03   -0.19303E-03  2432   0.372E-01    0.500E-02
DAV:   4    -0.132446479064E+02    0.13692E-03   -0.18572E-04  2432   0.108E-01    0.254E-02
DAV:   5    -0.132445920965E+02    0.55810E-04   -0.55331E-06  2336   0.139E-02    0.411E-03
DAV:   6    -0.132445713899E+02    0.20707E-04   -0.75836E-07  2336   0.396E-03    0.174E-03
DAV:   7    -0.132445688033E+02    0.25866E-05   -0.22218E-08  1712   0.946E-04    0.161E-03
DAV:   8    -0.132445712715E+02   -0.24682E-05   -0.11242E-08  1120   0.352E-04    0.144E-04
DAV:   9    -0.132445713382E+02   -0.66724E-07   -0.49587E-10  1040   0.113E-04
   1 F= -.13244571E+02 E0= -.13244571E+02  d E =-.547357E-40
  in kB      50.37719    50.37719    50.37719     0.00000    -0.00000    -0.00000
  external pressure =       50.38 kB  Pullay stress =        0.00 kB
